# Thermal expansion and heat capacity: Zn3BP3O12, polymorph S13

The nominal charges in Zn3BP3O12 are Zn +2, B +3, P +5 and O -2.

Thermal expansion and heat capacity of polymorph S13, from harmonic phonons in the learned potential
| At 300 K | Value | Error bar | The bar covers |
| --- | --- | --- | --- |
| Volume expansion, first order (10⁻⁶/K) | 29.4 | ±4.1 | supercell, mesh and strain; the two theories |
| Volume expansion, quasi-harmonic over volume (10⁻⁶/K) | 25.3 | ±5.1 | the two theories; the fit's range |
| Grüneisen parameter, αBV/Cv | 0.96 | ±0.13 | supercell, mesh and strain; the two theories |
| Cp (J/(K mol of atoms)) | 15.70 | ±0.04 | supercell, mesh and strain; the expansion's bar |
| Vibrational entropy (J/(K mol of atoms)) | 15.56 | ±0.01 | supercell, mesh and strain |
| Static bulk modulus (GPa) | 76.2 | ±0.1 | supercell, mesh and strain |
| Bulk modulus, quasi-harmonic over volume (GPa) | 75.6 | ±5.1 | the fit's range |
| Cp (J/(g K)) | 0.606 | ±0.002 | supercell, mesh and strain; the expansion's bar |
| Debye temperature of the hot limit, from the mean square frequency (K) | 1183 | not calculated | nothing |

Linear expansion of S13 at 300 K, to first order (10⁻⁶/K)
| Run | Along a | Along b | Along c | Least principal value | Middle | Greatest |
| --- | --- | --- | --- | --- | --- | --- |
| Main | 3.3 | 24.0 | 5.2 | −1.9 | 3.1 | 28.2 |
| Repeated with other settings | 3.9 | 23.7 | 5.2 | −1.5 | 3.2 | 28.2 |

Against temperature
| T (K) | Volume expansion, first order (10⁻⁶/K) | Volume expansion, quasi-harmonic over volume (10⁻⁶/K) | Cp, first order (J/(g K)) | Bulk modulus, quasi-harmonic over volume (GPa) |
| --- | --- | --- | --- | --- |
| 100 | 17.1 | 15.8 | 0.239 | 76.3 |
| 200 | 25.6 | 22.8 | 0.458 | 75.9 |
| 300 | 29.4 | 25.3 | 0.606 | 75.6 |
| 400 | 31.6 | 26.1 | 0.710 | 75.5 |
| 600 | 33.8 | 25.5 | 0.832 | 75.9 |
| 900 | 35.1 | 22.5 | 0.915 | 78.1 |

Sources of the error bar on the first-order volume expansion of S13, added in quadrature
| Source | Arithmetic | Change (10⁻⁶/K) |
| --- | --- | --- |
| supercell, mesh and strain | 29.80 − 29.42 | 0.38 |
| the two theories | 25.30 − 29.42 | −4.12 |

Limits and warnings
No bar covers anharmonicity beyond the quasi-harmonic level or the functional's error.
For Zn in S13 47% of the rms force isn't harmonic at 600 K, so that element's motion is rough from there.
No separate long-range electric term is added to the phonons, so the splitting of longitudinal from transverse optical modes is missing at Γ and rough near it.
Values above room temperature assume that the phase survives.

Wall time and hardware
The relaxation and the phonons at rest, under strain and at each volume, with their tests, in the learned potential, for S13 (19 atoms in the cell): 168 s on one H100 and 20 CPU cores, both shared with up to five other calculations.


The route over volume fits a parabola to the phonons' free energy and entropy. On the same volumes, other polynomials give:
| T (K) | Fit | Volume expansion (10⁻⁶/K) | Bulk modulus (GPa) |
| --- | --- | --- | --- |
| 900 | Parabola, as above | 22.5 | 78.1 |
| 900 | Cubic | 17.1 | 107.2 |
| 900 | Quartic | 17.1 | 107.1 |


The quasi-harmonic bulk modulus rises on warming here, which is suspect. The scan over volume keeps the shape of least static
  energy at each volume, and not that of least free energy. In another structure, where that was tested by freeing all six
  strains, it had left the expansion above 300 K too low. So the quasi-harmonic values are rough, most of all when hot.